# A search for hops corrected by DFT for S4: Ba5Mg4Br18

Its self-consistent runs
| Program | Functional | Cutoff (eV) | Cell | Å³/atom | k-points | Energy (eV) | Pressure (GPa) | Largest force (eV/Å) |
| --- | --- | --- | --- | --- | --- | --- | --- | --- |
| VASP | r2scan+rvv10 (charge -2) | 600 | Ba9Mg8Br36 | 30.978 | 1 | −853.54905 | 1.324 | 0.0893 |
| VASP | r2scan+rvv10 (charge -2) | 600 | Ba9Mg8Br36 | 30.978 | 1 | −853.58173 | 1.365 | 0.0340 |
| VASP | r2scan+rvv10 (charge -2) | 600 | Ba9Mg8Br36 | 30.978 | 1 | −853.47613 | 1.383 | 0.0794 |
| VASP | r2scan+rvv10 (charge -2) | 600 | Ba9Mg8Br36 | 30.978 | 1 | −853.38192 | 1.401 | 0.1201 |
| VASP | r2scan+rvv10 (charge -2) | 600 | Ba9Mg8Br36 | 30.978 | 1 | −853.41059 | 1.448 | 0.0529 |
| VASP | r2scan+rvv10 (charge -2) | 600 | Ba9Mg8Br36 | 30.978 | 1 | −852.05750 | 1.737 | 0.1837 |
| VASP | r2scan+rvv10 (charge -2) | 600 | Ba9Mg8Br36 | 30.978 | 1 | −852.10497 | 1.729 | 0.0753 |
| VASP | r2scan+rvv10 (charge -2) | 600 | Ba9Mg8Br36 | 30.978 | 1 | −851.94323 | 1.764 | 0.1735 |
| VASP | r2scan+rvv10 (charge -2) | 600 | Ba9Mg8Br36 | 30.978 | 1 | −851.98840 | 1.823 | 0.0279 |
| VASP | r2scan+rvv10 (charge -2) | 600 | Ba9Mg8Br36 | 30.978 | 1 | −852.45212 | 1.581 | 0.1318 |
| VASP | r2scan+rvv10 (charge -2) | 600 | Ba9Mg8Br36 | 30.978 | 1 | −852.48157 | 1.625 | 0.0282 |
| VASP | r2scan+rvv10 (charge -2) | 600 | Ba9Mg8Br36 | 30.978 | 1 | −851.80206 | 1.958 | 0.1466 |
| VASP | r2scan+rvv10 (charge -2) | 600 | Ba9Mg8Br36 | 30.978 | 1 | −851.83522 | 2.013 | 0.0339 |
| VASP | r2scan+rvv10 (charge -2) | 600 | Ba9Mg8Br36 | 30.978 | 1 | −851.80374 | 2.052 | 0.1079 |
| VASP | r2scan+rvv10 (charge -2) | 600 | Ba9Mg8Br36 | 30.978 | 1 | −851.83336 | 2.134 | 0.0280 |
